# A search for the first reaction for F3-15: ZnFeNiI6

Its self-consistent runs, the preliminary ones and those for corrections included. Energies and band edges depend on the cutoff and k-points, and different programs and functionals share no zero
| Program | Functional | Cutoff (eV) | Cell | Å³/atom | k-points | Energy (eV) | Pressure (GPa) | Largest force (eV/Å) |
| --- | --- | --- | --- | --- | --- | --- | --- | --- |
| VASP | r2scan+rvv10 (spin) | 500 | Fe2I4 | 43.465 | 6 | −129.61739 |  | 0.1242 |
| VASP | r2scan+rvv10 (spin) | 600 | Fe2I4 | 36.741 | 6 | −129.87530 | −0.025 | 0.0017 |
| VASP | r2scan+rvv10 (spin) | 600 | Fe2I4 | 36.615 | 6 | −129.87542 | 0.017 | 0.0024 |
| VASP | r2scan+rvv10 | 500 | Fe2I4 | 36.615 | 8 | −125.09241 |  | 1.5172 |
| VASP | r2scan+rvv10 (spin) | 500 | Fe2I4 | 36.615 | 8 | −129.78025 |  | 0.0238 |
| VASP | r2scan+rvv10 (spin) | 500 | Fe2I4 | 36.615 | 8 | −129.34293 |  | 0.2015 |
| VASP | r2scan+rvv10 (spin) | 500 | Fe4I8 | 36.615 | 8 | −259.59832 |  | 0.0259 |
| VASP | r2scan+rvv10 (spin) | 500 | Fe2I4 | 36.615 | 12 | −129.78137 |  | 0.0242 |
| VASP | r2scan+rvv10 (spin) | 500 | Fe4I8 | 36.615 | 10 | −258.79277 |  | 0.6674 |
| VASP | r2scan+rvv10 (spin) | 500 | Fe2I4 | 36.615 | 11 | −129.77487 |  | 0.0197 |
| VASP | r2scan+rvv10 (spin) | 500 | Fe4I8 | 36.615 | 6 | −259.57668 |  | 0.0182 |
| VASP | r2scan+rvv10 (spin) | 500 | Fe2I4 | 36.615 | 8 | −129.77435 |  | 0.0204 |
| VASP | r2scan+rvv10 (spin) | 600 | Fe4I8 | 36.615 | 21 | −259.84224 | −0.107 | 0.0173 |
| VASP | r2scan+rvv10 (spin) | 500 | Fe2I4 | 43.465 | 15 | −129.62694 |  | 0.1186 |
| VASP | r2scan+rvv10 (spin) | 500 | Fe2I4 | 43.465 | 15 | −129.21997 |  | 0.0647 |
| VASP | r2scan+rvv10 (spin) | 500 | Fe4I8 | 43.465 | 18 | −258.47339 |  | 0.6695 |
| VASP | r2scan+rvv10 (spin) | 500 | Fe2I4 | 43.465 | 17 | −129.62748 |  | 0.1183 |
| VASP | r2scan+rvv10 (spin) | 500 | Ni1I2 | 31.645 | 10 | −62.00723 |  | 0.0360 |
| VASP | r2scan+rvv10 (spin) | 600 | Ni1I2 | 30.283 | 8 | −62.02016 | −0.007 | 0.0027 |
| VASP | r2scan+rvv10 (spin) | 600 | Ni1I2 | 29.534 | 10 | −62.05691 | 0.017 | 0.0041 |
| VASP | r2scan+rvv10 (spin) | 600 | Ni1I2 | 29.534 | 35 | −62.05721 | 0.094 | 0.0042 |
| VASP | r2scan+rvv10 | 500 | Ni1I2 | 29.534 | 16 | −61.14193 |  | 0.2919 |
| VASP | r2scan+rvv10 (spin) | 500 | Ni1I2 | 29.534 | 16 | −62.02269 |  | 0.0076 |
| VASP | r2scan+rvv10 (spin) | 500 | Ni2I4 | 29.534 | 20 | −123.99535 |  | 0.0315 |
| VASP | r2scan+rvv10 (spin) | 500 | Ni2I4 | 29.534 | 10 | −124.07181 |  | 0.0056 |
| VASP | r2scan+rvv10 (spin) | 500 | Ni1I2 | 29.534 | 20 | −62.02519 |  | 0.0069 |
| VASP | r2scan+rvv10 (spin) | 500 | Ni2I4 | 29.534 | 21 | −124.01363 |  | 0.0403 |
| VASP | r2scan+rvv10 (spin) | 600 | Ni2I4 | 29.534 | 20 | −124.13534 | 0.014 | 0.0090 |
| VASP | r2scan+rvv10 (spin) | 500 | Zn16I32 | 40.875 | 3 | −946.56998 |  | 0.0246 |
| VASP | r2scan+rvv10 | 600 | Zn16I32 | 37.110 | 3 | −947.02758 | 0.010 | 0.0021 |
| VASP | r2scan+rvv10 | 600 | Zn16I32 | 37.110 | 5 | −947.13273 | −0.061 | 0.0105 |
| VASP | r2scan+rvv10 (spin) | 500 | Fe1Pt3 | 14.727 | 10 | −169.51718 |  | 0.0000 |
| VASP | r2scan+rvv10 (spin) | 600 | Fe1Pt3 | 14.544 | 14 | −169.65361 | −0.013 | 0.0000 |
| VASP | r2scan+rvv10 | 500 | Fe1Pt3 | 14.544 | 28 | −167.34702 |  | 0.0000 |
| VASP | r2scan+rvv10 (spin) | 500 | Fe1Pt3 | 14.544 | 28 | −169.48077 |  | 0.0000 |
| VASP | r2scan+rvv10 (spin) | 500 | Fe1Pt3 | 14.544 | 28 | −169.48075 |  | 0.0000 |
| VASP | r2scan+rvv10 (spin) | 500 | Fe2Pt6 | 14.544 | 16 | −338.82599 |  | 0.0000 |
| VASP | r2scan+rvv10 (spin) | 500 | Fe1Pt3 | 14.544 | 30 | −169.47129 |  | 0.0000 |
| VASP | r2scan+rvv10 (spin) | 500 | Fe2Pt6 | 14.544 | 32 | −339.01754 |  | 0.0000 |
| VASP | r2scan+rvv10 (spin) | 500 | Fe2Pt6 | 14.544 | 36 | −339.03062 |  | 0.0000 |
| VASP | r2scan+rvv10 (spin) | 500 | Fe4Pt12 | 14.544 | 40 | −678.05096 |  | 0.0604 |
| VASP | r2scan+rvv10 (spin) | 500 | Fe1Pt3 | 14.544 | 35 | −169.47435 |  | 0.0000 |
| VASP | r2scan+rvv10 (spin) | 600 | Fe2Pt6 | 14.501 | 15 | −339.32068 | 0.102 | 0.0000 |
| VASP | r2scan+rvv10 (spin) | 600 | Fe2Pt6 | 14.501 | 50 | −339.20511 | 0.198 | 0.0000 |
| VASP | r2scan+rvv10 (spin) | 500 | Pt7I15 | 32.943 | 3 | −726.05052 |  | 0.3284 |
| VASP | r2scan+rvv10 | 600 | Pt7I15 | 32.618 | 4 | −726.64417 | 0.033 | 0.0054 |
| VASP | r2scan+rvv10 (spin) | 500 | Pt7I15 | 32.618 | 4 | −726.59794 |  | 0.0033 |
| VASP | r2scan+rvv10 | 500 | Pt7I15 | 32.618 | 4 | −726.59337 |  | 0.0049 |
| VASP | r2scan+rvv10 (spin) | 500 | Pt7I15 | 32.618 | 4 | −726.59365 |  | 0.0022 |
| VASP | r2scan+rvv10 (spin) | 500 | Pt7I15 | 32.618 | 6 | −726.59772 |  | 0.0044 |
| VASP | r2scan+rvv10 | 600 | Pt7I15 | 32.618 | 8 | −726.75569 | −0.063 | 0.0149 |
| VASP | r2scan+rvv10 (spin) | 500 | Ni1I2 | 30.464 | 12 | −62.01388 |  | 0.0342 |
| VASP | r2scan+rvv10 (spin) | 600 | Ni1I2 | 29.990 | 7 | −62.04809 | 0.001 | 0.0044 |
| VASP | r2scan+rvv10 | 500 | Ni1I2 | 29.990 | 12 | −61.15229 |  | 0.3472 |
| VASP | r2scan+rvv10 (spin) | 500 | Ni1I2 | 29.990 | 12 | −62.01650 |  | 0.0013 |
| VASP | r2scan+rvv10 (spin) | 500 | Ni2I4 | 29.990 | 13 | −123.99461 |  | 0.0367 |
| VASP | r2scan+rvv10 (spin) | 500 | Ni1I2 | 29.990 | 14 | −62.02180 |  | 0.0001 |
| VASP | r2scan+rvv10 (spin) | 500 | Ni2I4 | 29.990 | 7 | −124.05847 |  | 0.0094 |
| VASP | r2scan+rvv10 (spin) | 500 | Ni2I4 | 29.990 | 16 | −123.99955 |  | 0.0408 |
| VASP | r2scan+rvv10 (spin) | 600 | Ni2I4 | 29.990 | 19 | −124.12655 | −0.175 | 0.0134 |
| VASP | r2scan+rvv10 (spin) | 500 | Fe2I6 | 38.989 | 4 | −178.51815 |  | 0.0812 |
| VASP | r2scan+rvv10 (spin) | 600 | Fe2I6 | 35.131 | 4 | −178.76356 | 0.003 | 0.0018 |
| VASP | r2scan+rvv10 (spin) | 600 | Fe2I6 | 35.190 | 5 | −178.76400 | 0.016 | 0.0154 |
| VASP | r2scan+rvv10 (spin) | 600 | Fe2I6 | 35.190 | 24 | −178.76376 | 0.023 | 0.0191 |
| VASP | r2scan+rvv10 | 500 | Fe2I6 | 35.190 | 10 | −175.36182 |  | 1.1363 |
| VASP | r2scan+rvv10 (spin) | 500 | Fe2I6 | 35.190 | 10 | −178.63214 |  | 0.0150 |
| VASP | r2scan+rvv10 (spin) | 500 | Fe2I6 | 35.190 | 10 | −178.64257 |  | 0.0370 |
| VASP | r2scan+rvv10 (spin) | 500 | Fe4I12 | 35.190 | 5 | −357.33548 |  | 0.0185 |
| VASP | r2scan+rvv10 (spin) | 500 | Fe4I12 | 35.190 | 5 | −357.27502 |  | 0.0396 |
| VASP | r2scan+rvv10 (spin) | 600 | Fe4I12 | 35.190 | 9 | −357.60019 | −0.090 | 0.0166 |
| VASP | r2scan+rvv10 (spin) | 500 | Fe1Pt2 | 14.363 | 18 | −118.16027 |  | 0.0006 |
| VASP | r2scan+rvv10 (spin) | 600 | Fe1Pt2 | 14.228 | 30 | −118.26226 | −0.109 | 0.0055 |
| VASP | r2scan+rvv10 | 500 | Fe1Pt2 | 14.228 | 60 | −116.50157 |  | 0.8107 |
| VASP | r2scan+rvv10 (spin) | 500 | Fe1Pt2 | 14.228 | 60 | −118.19304 |  | 0.0481 |
| VASP | r2scan+rvv10 (spin) | 500 | Fe2Pt4 | 14.228 | 62 | −236.07617 |  | 0.4484 |
| VASP | r2scan+rvv10 (spin) | 500 | Fe1Pt2 | 14.228 | 65 | −118.18054 |  | 0.0427 |
| VASP | r2scan+rvv10 (spin) | 500 | Fe2Pt4 | 14.228 | 40 | −236.37067 |  | 0.0514 |
| VASP | r2scan+rvv10 (spin) | 500 | Fe2Pt4 | 14.228 | 86 | −236.08937 |  | 0.1343 |
| VASP | r2scan+rvv10 (spin) | 600 | Fe1Pt2 | 14.228 | 244 | −118.26989 | 0.083 | 0.0497 |
| VASP | r2scan+rvv10 (spin) | 600 | Fe1Pt2 | 14.229 | 244 | −118.27491 | 0.084 | 0.0121 |
